# More states and competing phases in DFT: SmMgScInF11

DFT here is VASP in r²SCAN+rVV10.

S96, as DFT relaxed it:
P-1; a 5.432, b 5.664, c 12.902, α 84.5, β 84.6, γ 73.6
Sm 2i 0.789 0.767 0.787
Mg 1e 0.500 0.500 0.000
Mg 1b 0.000 0.000 0.500
Sc 2i 0.150 0.137 0.890
In 2i 0.557 0.664 0.379
F 2i 0.913 0.020 0.232
F 2i 0.443 0.820 0.923
F 2i 0.788 0.392 0.890
F 2i 0.898 0.524 0.286
F 2i 0.753 0.565 0.081
F 2i 0.101 0.103 0.054
F 2i 0.581 0.581 0.690
F 2i 0.724 0.345 0.486
F 2i 0.232 0.000 0.373
F 2i 0.476 0.140 0.781
F 2i 0.238 0.141 0.560
Sm has 8 F at 2.22–2.42 Å; Mg has 6 F at 1.93–2.10 Å; Sc has 7 F at 1.98–2.22 Å; In has 7 F at 2.03–2.24 Å.

The relaxation of S96 on the coarser k-mesh, printed by the script:
step   energy/eV  volume/Å³  force/(eV/Å)  pressure/GPa  cycles
   1   -315.7024    384.985        0.2613         0.548      11
   2  -315.71156     377.33        0.2651         1.657      12
   3  -315.75483    379.244        0.0961        -0.095      13
   4  -315.75475    381.215        0.0491        -0.038      16
   5  -315.76049    379.512        0.0215        -0.009      11
   6  -315.73568    374.732        0.1753        -0.032      17
   7   -315.7612    378.086        0.0115         0.148      14

VASP's OSZICAR for S96, on the final 5×4×2 k-mesh:
       N       E                     dE             d eps       ncg     rms          rms(c)
DAV:   1    -0.315874573091E+03   -0.31587E+03   -0.48702E+00 12272   0.187E+01    0.265E+00
DAV:   2    -0.315768567728E+03    0.10601E+00   -0.67812E-01 12368   0.841E+00    0.155E+00
DAV:   3    -0.315762216483E+03    0.63512E-02   -0.12613E-01 13056   0.331E+00    0.131E+00
DAV:   4    -0.315761876920E+03    0.33956E-03   -0.21256E-02 13064   0.180E+00    0.820E-01
DAV:   5    -0.315761870879E+03    0.60415E-05   -0.76475E-03 13024   0.102E+00    0.191E-01
DAV:   6    -0.315761287073E+03    0.58381E-03   -0.37532E-03 12800   0.731E-01    0.853E-02
DAV:   7    -0.315761243294E+03    0.43779E-04   -0.49424E-04 13096   0.269E-01    0.258E-02
DAV:   8    -0.315761213896E+03    0.29398E-04   -0.76976E-05  8600   0.129E-01    0.309E-02
DAV:   9    -0.315761216246E+03   -0.23499E-05   -0.78841E-05  8560   0.903E-02
   1 F= -.31576122E+03 E0= -.31576122E+03  d E =-.673806E-13

S4, as DFT relaxed it:
P1; a 6.686, b 8.975, c 13.616, α 76.9, β 76.0, γ 89.9
Sm 0.262 0.702 0.532
Sm 0.034 0.034 0.968
Sm 0.741 0.201 0.531
Sm 0.514 0.529 0.967
Mg 0.388 0.612 0.251
Mg 0.166 0.865 0.753
Mg 0.889 0.116 0.252
Mg 0.603 0.365 0.748
Sc 0.276 0.171 0.370
Sc 0.059 0.450 0.860
Sc 0.170 0.288 0.638
Sc 0.601 0.945 0.863
In 0.498 0.060 0.135
In 0.885 0.672 0.367
In 0.891 0.560 0.131
In 0.712 0.781 0.640
F 0.539 0.286 0.053
F 0.084 0.235 0.806
F 0.212 0.674 0.373
F 0.235 0.948 0.447
F 0.855 0.544 0.974
F 0.830 0.056 0.130
F 0.459 0.831 0.196
F 0.218 0.127 0.229
F 0.862 0.333 0.196
F 0.951 0.180 0.371
F 0.922 0.685 0.524
F 0.294 0.456 0.517
F 0.768 0.441 0.832
F 0.369 0.417 0.855
F 0.020 0.280 0.984
F 0.592 0.720 0.451
F 0.008 0.788 0.667
F 0.201 0.066 0.669
F 0.175 0.663 0.835
F 0.398 0.818 0.644
F 0.146 0.499 0.694
F 0.683 0.022 0.985
F 0.943 0.788 0.056
F 0.622 0.731 0.808
F 0.918 0.899 0.302
F 0.830 0.445 0.443
F 0.285 0.031 0.047
F 0.087 0.619 0.226
F 0.556 0.107 0.279
F 0.320 0.392 0.307
F 0.563 0.553 0.127
F 0.690 0.609 0.274
F 0.484 0.198 0.454
F 0.757 0.958 0.512
F 0.298 0.939 0.850
F 0.913 0.920 0.844
F 0.486 0.775 0.984
F 0.094 0.213 0.514
F 0.472 0.287 0.652
F 0.589 0.563 0.662
F 0.558 0.165 0.835
F 0.857 0.308 0.658
F 0.688 0.000 0.695
F 0.184 0.515 0.047
Sm has 8 F at 2.20–2.49 Å; Mg has 6 F at 1.89–2.16 Å; Sc has 7 F at 1.96–2.21 Å; In has 7 F at 2.02–2.25 Å.

The relaxation of S4 on the coarser k-mesh, printed by the script:
step   energy/eV  volume/Å³  force/(eV/Å)  pressure/GPa  cycles
   1  -631.57507    773.973        0.2643         0.541      11
   2  -631.64151     770.78        0.0717         0.048      15
   3  -631.64634    771.114        0.0346        -0.025      17

VASP's OSZICAR for S4, on the final 4×3×2 k-mesh:
       N       E                     dE             d eps       ncg     rms          rms(c)
DAV:   1    -0.631862886941E+03   -0.63186E+03   -0.97585E+00 15915   0.194E+01    0.377E+00
DAV:   2    -0.631658250539E+03    0.20464E+00   -0.12088E+00 15555   0.830E+00    0.205E+00
DAV:   3    -0.631650011837E+03    0.82387E-02   -0.26407E-01 16800   0.336E+00    0.177E+00
DAV:   4    -0.631651067457E+03   -0.10556E-02   -0.31321E-02 16335   0.141E+00    0.166E+00
DAV:   5    -0.631653793383E+03   -0.27259E-02   -0.10087E-02 16020   0.108E+00    0.460E-01
DAV:   6    -0.631649955259E+03    0.38381E-02   -0.12399E-02 16785   0.827E-01    0.157E-01
DAV:   7    -0.631650060571E+03   -0.10531E-03   -0.18156E-03 16665   0.284E-01    0.146E-01
DAV:   8    -0.631650047352E+03    0.13219E-04   -0.10738E-04 11100   0.116E-01
   1 F= -.63165005E+03 E0= -.63165005E+03  d E =-.412418E-12

S5, as DFT relaxed it:
P1; a 6.690, b 8.986, c 13.626, α 76.9, β 75.9, γ 90.0
Sm 0.787 0.296 0.469
Sm 0.005 0.969 0.032
Sm 0.265 0.800 0.470
Sm 0.486 0.471 0.033
Mg 0.635 0.380 0.753
Mg 0.921 0.134 0.250
Mg 0.132 0.884 0.753
Mg 0.357 0.635 0.250
Sc 0.628 0.939 0.871
Sc 0.922 0.552 0.139
Sc 0.464 0.054 0.140
Sc 0.355 0.215 0.361
In 0.638 0.827 0.636
In 0.811 0.716 0.362
In 0.251 0.328 0.633
In 0.023 0.439 0.869
F 0.586 0.716 0.947
F 0.898 0.768 0.193
F 0.580 0.316 0.632
F 0.687 0.053 0.558
F 0.835 0.468 0.022
F 0.951 0.946 0.873
F 0.651 0.161 0.810
F 0.438 0.877 0.779
F 0.058 0.667 0.806
F 0.311 0.824 0.632
F 0.438 0.299 0.480
F 0.776 0.539 0.489
F 0.608 0.572 0.162
F 0.226 0.572 0.148
F 0.021 0.723 0.016
F 0.040 0.294 0.546
F 0.669 0.196 0.339
F 0.920 0.937 0.337
F 0.988 0.336 0.166
F 0.051 0.202 0.352
F 0.840 0.498 0.305
F 0.665 0.968 0.021
F 0.989 0.213 0.949
F 0.438 0.267 0.195
F 0.209 0.100 0.697
F 0.284 0.556 0.557
F 0.338 0.973 0.953
F 0.309 0.373 0.777
F 0.825 0.891 0.732
F 0.611 0.598 0.698
F 0.692 0.445 0.873
F 0.962 0.388 0.728
F 0.935 0.788 0.551
F 0.249 0.046 0.485
F 0.152 0.074 0.146
F 0.756 0.064 0.165
F 0.487 0.224 0.017
F 0.602 0.808 0.481
F 0.127 0.690 0.357
F 0.298 0.433 0.332
F 0.367 0.837 0.167
F 0.514 0.704 0.338
F 0.378 0.003 0.306
F 0.235 0.478 0.954
Sm has 8 F at 2.20–2.49 Å; Mg has 6 F at 1.89–2.16 Å; Sc has 7 F at 1.96–2.21 Å; In has 7 F at 2.02–2.25 Å.

The relaxation of S5 on the coarser k-mesh, printed by the script:
step   energy/eV  volume/Å³  force/(eV/Å)  pressure/GPa  cycles
   1  -631.56768    774.551        0.2708          0.53      12
   2  -631.62717    771.212        0.0829         0.013      15
   3  -631.62886    772.497         0.059        -0.033      17
   4    -631.633    772.595        0.0275        -0.045      18

VASP's OSZICAR for S5, on the final 4×3×2 k-mesh:
       N       E                     dE             d eps       ncg     rms          rms(c)
DAV:   1    -0.631854080172E+03   -0.63185E+03   -0.98095E+00 15900   0.193E+01    0.374E+00
DAV:   2    -0.631646218401E+03    0.20786E+00   -0.12206E+00 15525   0.826E+00    0.202E+00
DAV:   3    -0.631637268154E+03    0.89502E-02   -0.26083E-01 16800   0.339E+00    0.179E+00
DAV:   4    -0.631638724942E+03   -0.14568E-02   -0.31975E-02 16290   0.140E+00    0.171E+00
DAV:   5    -0.631640395211E+03   -0.16703E-02   -0.97416E-03 16035   0.131E+00    0.462E-01
DAV:   6    -0.631637170121E+03    0.32251E-02   -0.12400E-02 16800   0.810E-01    0.271E-01
DAV:   7    -0.631637226417E+03   -0.56296E-04   -0.18073E-03 16590   0.317E-01    0.214E-01
DAV:   8    -0.631637206015E+03    0.20403E-04   -0.13018E-04 12105   0.130E-01    0.108E-01
DAV:   9    -0.631637162673E+03    0.43341E-04   -0.37990E-04 15180   0.220E-01    0.644E-02
DAV:  10    -0.631637147954E+03    0.14719E-04   -0.43382E-05  7920   0.740E-02
   1 F= -.63163715E+03 E0= -.63163715E+03  d E =-.302883E-40

S6, as DFT relaxed it:
P1; a 6.687, b 8.980, c 13.601, α 76.9, β 76.1, γ 89.9
Sm 0.263 0.704 0.529
Sm 0.034 0.031 0.968
Sm 0.743 0.204 0.528
Sm 0.512 0.531 0.967
Mg 0.385 0.614 0.251
Mg 0.169 0.867 0.751
Mg 0.889 0.113 0.252
Mg 0.607 0.367 0.746
Sc 0.277 0.172 0.368
Sc 0.173 0.288 0.636
Sc 0.882 0.672 0.368
Sc 0.604 0.945 0.861
In 0.500 0.061 0.134
In 0.061 0.452 0.859
In 0.889 0.559 0.133
In 0.714 0.783 0.638
F 0.541 0.288 0.054
F 0.086 0.233 0.804
F 0.205 0.675 0.372
F 0.236 0.949 0.445
F 0.852 0.550 0.975
F 0.830 0.049 0.132
F 0.453 0.832 0.196
F 0.217 0.124 0.228
F 0.859 0.331 0.196
F 0.953 0.181 0.369
F 0.921 0.688 0.520
F 0.296 0.458 0.515
F 0.765 0.447 0.830
F 0.375 0.413 0.857
F 0.009 0.274 0.987
F 0.596 0.716 0.448
F 0.010 0.787 0.667
F 0.202 0.067 0.665
F 0.188 0.668 0.836
F 0.399 0.819 0.641
F 0.150 0.501 0.690
F 0.684 0.018 0.985
F 0.947 0.786 0.057
F 0.625 0.733 0.806
F 0.912 0.894 0.307
F 0.830 0.449 0.441
F 0.288 0.035 0.045
F 0.079 0.618 0.230
F 0.556 0.107 0.278
F 0.321 0.393 0.306
F 0.562 0.556 0.128
F 0.692 0.614 0.275
F 0.484 0.199 0.453
F 0.758 0.960 0.510
F 0.302 0.946 0.846
F 0.916 0.920 0.843
F 0.480 0.776 0.983
F 0.095 0.215 0.511
F 0.474 0.287 0.651
F 0.589 0.565 0.662
F 0.575 0.166 0.832
F 0.860 0.313 0.654
F 0.691 0.001 0.693
F 0.182 0.512 0.049
Sm has 8 F at 2.20–2.50 Å; Mg has 6 F at 1.89–2.17 Å; Sc has 7 F at 1.95–2.19 Å; In has 7 F at 2.03–2.25 Å.

The relaxation of S6 on the coarser k-mesh, printed by the script:
step   energy/eV  volume/Å³  force/(eV/Å)  pressure/GPa  cycles
   1  -631.52229    773.694        0.2662         0.556      10
   2  -631.58798    770.581        0.0728         0.099      14
   3  -631.59033    771.194        0.0525        -0.107      13
   4  -631.59704    770.892         0.031        -0.109      16

VASP's OSZICAR for S6, on the final 4×3×2 k-mesh:
       N       E                     dE             d eps       ncg     rms          rms(c)
DAV:   1    -0.631801502715E+03   -0.63180E+03   -0.96885E+00 15675   0.194E+01    0.375E+00
DAV:   2    -0.631607598136E+03    0.19390E+00   -0.12421E+00 15480   0.838E+00    0.206E+00
DAV:   3    -0.631599470577E+03    0.81276E-02   -0.26662E-01 16800   0.348E+00    0.180E+00
DAV:   4    -0.631600939492E+03   -0.14689E-02   -0.31644E-02 16395   0.142E+00    0.173E+00
DAV:   5    -0.631602862763E+03   -0.19233E-02   -0.86733E-03 16035   0.111E+00    0.400E-01
DAV:   6    -0.631599857217E+03    0.30055E-02   -0.10942E-02 16800   0.775E-01    0.214E-01
DAV:   7    -0.631599923615E+03   -0.66398E-04   -0.15221E-03 16710   0.282E-01    0.183E-01
DAV:   8    -0.631599890790E+03    0.32825E-04   -0.60527E-05  8940   0.132E-01    0.818E-02
DAV:   9    -0.631599886071E+03    0.47190E-05   -0.50391E-04 15675   0.193E-01    0.767E-02
DAV:  10    -0.631599866893E+03    0.19178E-04   -0.23716E-05  7425   0.822E-02    0.408E-02
DAV:  11    -0.631599843117E+03    0.23776E-04   -0.15163E-04 12390   0.115E-01    0.208E-02
DAV:  12    -0.631599841809E+03    0.13074E-05   -0.26486E-05  7545   0.668E-02
   1 F= -.63159984E+03 E0= -.63159984E+03  d E =-.193598E-30

S7, as DFT relaxed it:
P1; a 6.686, b 8.980, c 13.600, α 76.8, β 76.1, γ 89.9
Sm 0.261 0.704 0.530
Sm 0.031 0.028 0.969
Sm 0.740 0.202 0.529
Sm 0.509 0.531 0.968
Mg 0.387 0.613 0.249
Mg 0.167 0.866 0.751
Mg 0.887 0.119 0.249
Mg 0.604 0.367 0.747
Sc 0.274 0.172 0.368
Sc 0.170 0.288 0.636
Sc 0.890 0.560 0.130
Sc 0.601 0.945 0.862
In 0.497 0.061 0.134
In 0.058 0.451 0.860
In 0.884 0.673 0.365
In 0.712 0.781 0.639
F 0.538 0.288 0.053
F 0.082 0.232 0.804
F 0.210 0.674 0.371
F 0.233 0.949 0.444
F 0.852 0.546 0.977
F 0.826 0.051 0.131
F 0.454 0.832 0.196
F 0.216 0.129 0.227
F 0.863 0.338 0.192
F 0.949 0.183 0.368
F 0.920 0.684 0.523
F 0.295 0.458 0.515
F 0.762 0.447 0.831
F 0.373 0.413 0.857
F 0.012 0.272 0.987
F 0.591 0.721 0.448
F 0.008 0.786 0.667
F 0.197 0.067 0.666
F 0.185 0.668 0.836
F 0.398 0.821 0.641
F 0.147 0.500 0.691
F 0.681 0.018 0.985
F 0.943 0.783 0.058
F 0.622 0.733 0.807
F 0.917 0.901 0.303
F 0.825 0.446 0.441
F 0.285 0.033 0.046
F 0.082 0.615 0.224
F 0.555 0.111 0.277
F 0.322 0.393 0.306
F 0.567 0.555 0.127
F 0.695 0.611 0.269
F 0.481 0.196 0.454
F 0.762 0.959 0.511
F 0.300 0.946 0.847
F 0.913 0.919 0.843
F 0.478 0.776 0.983
F 0.093 0.216 0.511
F 0.471 0.286 0.651
F 0.584 0.565 0.662
F 0.571 0.166 0.833
F 0.857 0.313 0.655
F 0.688 0.000 0.694
F 0.176 0.517 0.049
Sm has 8 F at 2.20–2.50 Å; Mg has 6 F at 1.89–2.16 Å; Sc has 7 F at 1.95–2.19 Å; In has 7 F at 2.02–2.25 Å.

The relaxation of S7 on the coarser k-mesh, printed by the script:
step   energy/eV  volume/Å³  force/(eV/Å)  pressure/GPa  cycles
   1   -631.5186    773.717        0.2681         0.525      10
   2  -631.58428    770.481        0.0772         0.137      14
   3  -631.58738    771.117        0.0501        -0.105      13
   4  -631.59333    770.779        0.0304        -0.073      16

VASP's OSZICAR for S7, on the final 4×3×2 k-mesh:
       N       E                     dE             d eps       ncg     rms          rms(c)
DAV:   1    -0.631804245949E+03   -0.63180E+03   -0.97518E+00 15750   0.193E+01    0.375E+00
DAV:   2    -0.631603098973E+03    0.20115E+00   -0.11890E+00 15465   0.827E+00    0.204E+00
DAV:   3    -0.631595718050E+03    0.73809E-02   -0.26889E-01 16800   0.343E+00    0.179E+00
DAV:   4    -0.631597238572E+03   -0.15205E-02   -0.29890E-02 16275   0.139E+00    0.176E+00
DAV:   5    -0.631599728476E+03   -0.24899E-02   -0.75900E-03 16170   0.874E-01    0.549E-01
DAV:   6    -0.631596317631E+03    0.34108E-02   -0.13643E-02 16665   0.855E-01    0.341E-01
DAV:   7    -0.631596347954E+03   -0.30323E-04   -0.17152E-03 16785   0.376E-01    0.260E-01
DAV:   8    -0.631596317934E+03    0.30020E-04   -0.13956E-04 12300   0.140E-01    0.130E-01
DAV:   9    -0.631596290103E+03    0.27831E-04   -0.21751E-04 11460   0.204E-01    0.489E-02
DAV:  10    -0.631596290691E+03   -0.58726E-06   -0.22509E-05  7350   0.826E-02
   1 F= -.63159629E+03 E0= -.63159629E+03  d E =-.851437E-19

S8, as DFT relaxed it:
P1; a 6.695, b 8.993, c 13.622, α 103.1, β 104.2, γ 90.0
Sm 0.740 0.294 0.528
Sm 0.961 0.968 0.968
Sm 0.261 0.794 0.527
Sm 0.481 0.468 0.968
Mg 0.614 0.385 0.251
Mg 0.832 0.136 0.751
Mg 0.111 0.885 0.251
Mg 0.394 0.635 0.751
Sc 0.723 0.826 0.367
Sc 0.939 0.552 0.861
Sc 0.118 0.326 0.367
Sc 0.397 0.052 0.861
In 0.499 0.939 0.133
In 0.826 0.713 0.638
In 0.109 0.439 0.133
In 0.286 0.214 0.638
F 0.466 0.713 0.054
F 0.911 0.767 0.807
F 0.794 0.320 0.369
F 0.757 0.048 0.443
F 0.143 0.466 0.979
F 0.168 0.946 0.129
F 0.535 0.168 0.195
F 0.782 0.877 0.228
F 0.135 0.668 0.195
F 0.048 0.820 0.369
F 0.078 0.298 0.514
F 0.716 0.537 0.511
F 0.230 0.567 0.837
F 0.626 0.573 0.853
F 0.964 0.722 0.984
F 0.406 0.289 0.449
F 0.989 0.203 0.662
F 0.764 0.938 0.664
F 0.842 0.336 0.836
F 0.604 0.198 0.646
F 0.854 0.498 0.694
F 0.310 0.967 0.979
F 0.061 0.213 0.054
F 0.372 0.267 0.807
F 0.093 0.105 0.305
F 0.161 0.548 0.442
F 0.711 0.976 0.048
F 0.920 0.377 0.228
F 0.443 0.890 0.276
F 0.686 0.605 0.305
F 0.435 0.446 0.129
F 0.308 0.389 0.276
F 0.516 0.789 0.449
F 0.268 0.037 0.511
F 0.701 0.071 0.853
F 0.082 0.069 0.838
F 0.496 0.222 0.984
F 0.910 0.797 0.514
F 0.516 0.700 0.647
F 0.379 0.437 0.663
F 0.465 0.836 0.835
F 0.147 0.701 0.661
F 0.312 0.998 0.694
F 0.811 0.477 0.048
Sm has 8 F at 2.20–2.52 Å; Mg has 6 F at 1.89–2.16 Å; Sc has 7 F at 1.97–2.21 Å; In has 7 F at 2.03–2.23 Å.

The relaxation of S8 on the coarser k-mesh, printed by the script:
step   energy/eV  volume/Å³  force/(eV/Å)  pressure/GPa  cycles
   1  -631.49345      774.8        0.2621         0.583      10
   2  -631.55075    771.965        0.0821        -0.022      14
   3   -631.5537     773.08        0.0332         0.026      16

VASP's OSZICAR for S8, on the final 4×3×2 k-mesh:
       N       E                     dE             d eps       ncg     rms          rms(c)
DAV:   1    -0.631762321130E+03   -0.63176E+03   -0.97385E+00 15600   0.195E+01    0.377E+00
DAV:   2    -0.631563954534E+03    0.19837E+00   -0.11581E+00 15645   0.821E+00    0.199E+00
DAV:   3    -0.631557342879E+03    0.66117E-02   -0.26160E-01 16800   0.336E+00    0.169E+00
DAV:   4    -0.631558579834E+03   -0.12370E-02   -0.28862E-02 16380   0.139E+00    0.167E+00
DAV:   5    -0.631562006919E+03   -0.34271E-02   -0.77707E-03 16305   0.687E-01    0.686E-01
DAV:   6    -0.631557752645E+03    0.42543E-02   -0.16407E-02 16530   0.994E-01    0.354E-01
DAV:   7    -0.631557848697E+03   -0.96053E-04   -0.21013E-03 16755   0.363E-01    0.273E-01
DAV:   8    -0.631557819097E+03    0.29601E-04   -0.14979E-04 12645   0.120E-01    0.187E-01
DAV:   9    -0.631557784475E+03    0.34622E-04   -0.18604E-04 11265   0.210E-01    0.311E-02
DAV:  10    -0.631557796472E+03   -0.11997E-04   -0.13442E-04 10575   0.788E-02
   1 F= -.63155780E+03 E0= -.63155780E+03  d E =-.312113E-21
